# Searches of neighbouring compositions: Fe2CN2O

DFT here is VASP in r²SCAN+rVV10. “The potential” is a learned interatomic potential.

The lowest states of the two searches for Fe5C3N6O2, in the potential:
group  atoms  Å³/atom  meV/atom
P1        64    10.70       0.0
P1        32    10.73       0.4
P1        64    10.63       2.4
P1        64    10.76       3.0
P1        64    10.65       6.0
P1        64    10.71       6.5
P1        16    10.96       9.2
P1        64    11.09      13.2
P1        32    10.91      14.4
P1        64    10.90      16.3
P1        16    10.94      16.5
P1        48    10.94      19.0

The lowest of them:
P1; a 5.702, b 10.026, c 12.185, α 88.7, β 89.7, γ 79.6
Fe 0.254 0.743 0.393
Fe 0.359 0.763 0.144
Fe 0.562 0.992 0.247
Fe 0.787 0.518 0.289
Fe 0.848 0.957 0.018
Fe 0.782 0.256 0.107
Fe 0.741 0.241 0.360
Fe 0.046 0.497 0.498
Fe 0.286 0.021 0.458
Fe 0.302 0.488 0.207
Fe 0.282 0.745 0.887
Fe 0.346 0.755 0.639
Fe 0.529 0.005 0.756
Fe 0.785 0.512 0.790
Fe 0.801 0.976 0.543
Fe 0.832 0.254 0.606
Fe 0.723 0.237 0.853
Fe 0.043 0.500 0.997
Fe 0.263 0.050 0.004
Fe 0.299 0.479 0.710
C 0.544 0.498 0.498
C 0.834 0.716 0.143
C 0.771 0.779 0.399
C 0.043 0.005 0.253
C 0.256 0.288 0.353
C 0.294 0.225 0.098
C 0.541 0.503 0.999
C 0.832 0.708 0.644
C 0.788 0.772 0.888
C 0.044 0.994 0.747
C 0.245 0.279 0.856
C 0.317 0.216 0.601
N 0.942 0.598 0.145
N 0.905 0.668 0.394
N 0.714 0.831 0.138
N 0.224 0.921 0.276
N 0.650 0.894 0.400
N 0.386 0.592 0.034
N 0.390 0.178 0.364
N 0.419 0.108 0.119
N 0.138 0.404 0.343
N 0.715 0.414 0.468
N 0.183 0.342 0.098
N 0.863 0.089 0.233
N 0.951 0.592 0.650
N 0.926 0.663 0.885
N 0.698 0.818 0.637
N 0.223 0.909 0.764
N 0.657 0.884 0.891
N 0.374 0.583 0.529
N 0.365 0.164 0.864
N 0.438 0.102 0.602
N 0.136 0.398 0.850
N 0.696 0.413 0.963
N 0.183 0.328 0.603
N 0.862 0.078 0.726
O 0.194 0.862 0.015
O 0.429 0.639 0.273
O 0.651 0.368 0.228
O 0.917 0.132 0.481
O 0.168 0.864 0.519
O 0.434 0.630 0.770
O 0.656 0.361 0.724
O 0.876 0.142 0.981
Fe has 3 to 6 N/O at 1.83–2.45 Å; C has 2 N at 1.22–1.28 Å.

The lowest states of the two searches for Fe5C2N4O3, in the potential:
group  atoms  Å³/atom  meV/atom
P1        56    10.19       0.0
Pm        28    10.76       0.4
P1        56    10.39       1.0
P1        56    10.26       1.9
P1        28    10.16       2.4
P1        56    10.75       3.9
P1        28    10.29      16.9
P1        28    10.29      17.4
P1        28    10.29      17.8
P1        28    10.71      18.3
P1        28    10.29      18.9
P1        56    10.27      19.2

The lowest of them:
P1; a 3.121, b 5.436, c 33.697, α 93.8, β 90.2, γ 90.2
Fe 0.761 0.071 0.908
Fe 0.774 0.974 0.550
Fe 0.273 0.611 0.981
Fe 0.645 0.373 0.765
Fe 0.753 0.332 0.622
Fe 0.265 0.586 0.907
Fe 0.266 0.481 0.551
Fe 0.748 0.115 0.981
Fe 0.317 0.873 0.765
Fe 0.254 0.845 0.623
Fe 0.770 0.579 0.406
Fe 0.772 0.470 0.052
Fe 0.282 0.121 0.479
Fe 0.773 0.872 0.265
Fe 0.762 0.820 0.125
Fe 0.267 0.078 0.406
Fe 0.258 0.970 0.052
Fe 0.757 0.619 0.479
Fe 0.274 0.372 0.265
Fe 0.271 0.320 0.125
C 0.804 0.707 0.834
C 0.794 0.040 0.697
C 0.321 0.206 0.843
C 0.305 0.541 0.688
C 0.772 0.225 0.337
C 0.781 0.511 0.194
C 0.271 0.725 0.337
C 0.261 0.011 0.194
N 0.255 0.235 0.879
N 0.843 0.681 0.798
N 0.828 0.062 0.734
N 0.761 0.019 0.661
N 0.765 0.731 0.871
N 0.407 0.174 0.808
N 0.392 0.567 0.723
N 0.234 0.520 0.652
N 0.269 0.731 0.374
N 0.775 0.219 0.301
N 0.772 0.526 0.230
N 0.788 0.497 0.158
N 0.768 0.232 0.374
N 0.274 0.719 0.301
N 0.276 0.026 0.230
N 0.248 0.997 0.158
O 0.758 0.434 0.947
O 0.308 0.142 0.586
O 0.240 0.808 0.514
O 0.267 0.926 0.946
O 0.740 0.653 0.584
O 0.798 0.306 0.515
O 0.764 0.935 0.444
O 0.310 0.645 0.087
O 0.235 0.298 0.016
O 0.274 0.434 0.444
O 0.722 0.145 0.087
O 0.793 0.800 0.016
Fe has 4 or 6 N/O at 2.00–2.33 Å; C has 2 N at 1.20–1.24 Å; Fe–Fe contacts of 2.46–2.48 Å.

The lowest states of the two searches for Fe3C3N4O3, in the potential:
group  atoms  Å³/atom  meV/atom
P1        13    10.27       0.0
P1        13     9.95       1.2
P1        26    10.26       2.4
P1        13    10.29      13.6
P1        13     9.79      13.9
P1        52    10.31      15.3
P1        39    10.34      26.7
P1        39    10.33      33.4
P1        39    10.29      34.4
P1        39    10.52      38.4
P1        39    10.47      39.9
P1        39    10.35      41.3

The lowest of them:
P1; a 3.295, b 6.661, c 6.814, α 65.0, β 80.1, γ 86.8
Fe 0.702 0.434 0.443
Fe 0.349 0.789 0.055
Fe 0.068 0.751 0.603
C 0.802 0.471 0.002
C 0.606 0.221 0.882
C 0.639 0.105 0.250
N 0.769 0.309 0.211
N 0.555 0.055 0.089
N 0.932 0.681 0.942
N 0.711 0.428 0.836
O 0.544 0.166 0.731
O 0.199 0.600 0.400
O 0.595 0.951 0.450
Fe has 4 or 5 N/O at 1.94–2.30 Å; C has 3 N/O at 1.28–1.37 Å.

The lowest states of the two searches for Fe5CN4O, in the potential:
group  atoms  Å³/atom  meV/atom
P1        44    10.15       0.0
P1        44    10.15       0.6
P1        44    10.00       2.9
P1        44    10.15       4.0
Cm        44    10.38       4.7
Pm        44    10.16       5.3
Cm        44    10.84       8.2
P3m1      11     9.83      20.6
R3m       11    10.15      20.6
Cm        44    10.21      21.0
P1        44    10.13      21.1
Cm        44    10.57      22.4

The lowest of them:
P1; a 3.039, b 5.265, c 27.964, α 86.9, β 89.9, γ 90.0
Fe 0.002 0.255 0.927
Fe 0.998 0.079 0.584
Fe 0.002 0.134 0.407
Fe 0.509 0.377 0.102
Fe 0.000 0.443 0.480
Fe 0.007 0.529 0.183
Fe 0.996 0.030 0.762
Fe 0.004 0.529 0.329
Fe 0.998 0.613 0.834
Fe 0.005 0.163 0.271
Fe 0.509 0.763 0.925
Fe 0.498 0.582 0.583
Fe 0.502 0.632 0.405
Fe 0.009 0.873 0.102
Fe 0.500 0.943 0.479
Fe 0.507 0.017 0.174
Fe 0.496 0.517 0.759
Fe 0.503 0.934 0.337
Fe 0.501 0.139 0.835
Fe 0.505 0.729 0.258
C 0.014 0.567 0.011
C 0.497 0.222 0.674
C 0.507 0.066 0.015
C 0.997 0.717 0.671
N 0.501 0.286 0.447
N 0.497 0.234 0.630
N 0.008 0.205 0.145
N 0.017 0.577 0.967
N 0.010 0.557 0.055
N 0.003 0.161 0.339
N 0.497 0.209 0.718
N 0.005 0.519 0.255
N 0.001 0.785 0.448
N 0.997 0.734 0.627
N 0.508 0.692 0.144
N 0.502 0.078 0.971
N 0.511 0.056 0.059
N 0.506 0.068 0.240
N 0.997 0.701 0.714
N 0.496 0.824 0.799
O 0.999 0.422 0.548
O 0.497 0.435 0.879
O 0.499 0.924 0.547
O 0.983 0.951 0.885
Fe has 2 to 6 N/O at 1.83–2.33 Å; C has 2 N at 1.21–1.23 Å; Fe–Fe contacts of 2.42 Å.

The lowest of them:
P1; a 5.527, b 5.529, c 23.914, α 90.0, β 90.1, γ 119.8
Fe 0.507 0.355 0.750
Fe 0.509 0.356 0.952
Fe 0.502 0.357 0.553
Fe 0.181 0.028 0.257
Fe 0.178 0.032 0.454
Fe 0.243 0.090 0.063
Fe 0.840 0.021 0.750
Fe 0.843 0.023 0.947
Fe 0.835 0.023 0.553
Fe 0.513 0.692 0.257
Fe 0.512 0.698 0.454
Fe 0.510 0.624 0.064
Fe 0.173 0.688 0.750
Fe 0.176 0.689 0.948
Fe 0.168 0.690 0.553
Fe 0.845 0.360 0.257
Fe 0.845 0.365 0.454
Fe 0.778 0.357 0.064
C 0.168 0.022 0.651
C 0.506 0.022 0.848
C 0.161 0.359 0.156
C 0.513 0.365 0.355
C 0.501 0.689 0.651
C 0.841 0.686 0.848
C 0.512 0.008 0.156
C 0.846 0.032 0.355
C 0.835 0.355 0.651
C 0.178 0.357 0.848
C 0.863 0.710 0.156
C 0.179 0.699 0.355
N 0.163 0.024 0.600
N 0.180 0.361 0.899
N 0.507 0.022 0.797
N 0.174 0.020 0.702
N 0.143 0.357 0.104
N 0.511 0.371 0.407
N 0.514 0.359 0.304
N 0.179 0.360 0.207
N 0.496 0.690 0.600
N 0.504 0.021 0.899
N 0.840 0.688 0.797
N 0.508 0.688 0.702
N 0.512 0.989 0.104
N 0.845 0.037 0.407
N 0.847 0.025 0.304
N 0.513 0.027 0.207
N 0.830 0.357 0.600
N 0.843 0.684 0.899
N 0.174 0.354 0.797
N 0.842 0.354 0.702
N 0.879 0.726 0.104
N 0.178 0.704 0.407
N 0.181 0.692 0.304
N 0.847 0.694 0.207
O 0.168 0.007 0.987
O 0.522 0.013 0.503
O 0.503 0.698 0.987
O 0.855 0.680 0.503
O 0.859 0.363 0.987
O 0.189 0.347 0.503
Fe has 4 or 6 N/O at 1.88–2.29 Å; C has 2 N at 1.22–1.24 Å.

The lowest states of the two searches for Fe3CN2O2, in the potential:
group  atoms  Å³/atom  meV/atom
P1        64    10.17       0.0
P1        64    10.18       1.5
P1        64    10.33       2.6
P1        64    10.26       3.3
P1        64    10.38       5.3
P1        64    10.23       6.0
Amm2      16    10.25      34.0
Ima2      16    10.22      34.1
P1         8    10.25      35.4
Cm         8    10.31      35.7
P1        48    10.51      40.9
P1        48    10.35      41.1

The lowest of them:
P1; a 3.131, b 5.381, c 38.741, α 93.7, β 91.6, γ 90.5
Fe 0.026 0.116 0.865
Fe 0.293 0.522 0.633
Fe 0.027 0.513 0.946
Fe 0.820 0.378 0.695
Fe 0.908 0.106 0.775
Fe 0.265 0.462 0.508
Fe 0.377 0.644 0.876
Fe 0.811 0.015 0.631
Fe 0.522 0.031 0.943
Fe 0.327 0.897 0.698
Fe 0.251 0.596 0.767
Fe 0.760 0.969 0.508
Fe 0.691 0.581 0.382
Fe 0.616 0.787 0.133
Fe 0.225 0.767 0.446
Fe 0.141 0.656 0.196
Fe 0.660 0.523 0.258
Fe 0.546 0.713 0.008
Fe 0.192 0.079 0.382
Fe 0.092 0.292 0.133
Fe 0.733 0.269 0.445
Fe 0.610 0.156 0.196
Fe 0.134 0.024 0.258
Fe 0.060 0.208 0.010
C 0.775 0.326 0.572
C 0.568 0.404 0.819
C 0.276 0.823 0.568
C 0.768 0.660 0.820
C 0.080 0.585 0.070
C 0.180 0.720 0.320
C 0.570 0.084 0.072
C 0.659 0.221 0.320
N 0.417 0.293 0.788
N 0.778 0.315 0.540
N 0.773 0.337 0.604
N 0.503 0.316 0.850
N 0.777 0.766 0.788
N 0.258 0.810 0.536
N 0.296 0.836 0.600
N 0.881 0.769 0.851
N 0.183 0.699 0.289
N 0.041 0.554 0.038
N 0.118 0.614 0.101
N 0.179 0.740 0.352
N 0.635 0.200 0.289
N 0.570 0.056 0.041
N 0.570 0.114 0.104
N 0.684 0.240 0.352
O 0.315 0.571 0.718
O 0.557 0.351 0.976
O 0.021 0.159 0.919
O 0.337 0.190 0.665
O 0.843 0.048 0.723
O 0.077 0.881 0.979
O 0.513 0.687 0.924
O 0.840 0.718 0.662
O 0.653 0.862 0.227
O 0.292 0.132 0.477
O 0.191 0.403 0.414
O 0.632 0.452 0.165
O 0.119 0.362 0.227
O 0.767 0.622 0.475
O 0.684 0.904 0.414
O 0.098 0.950 0.165
Fe has 4 to 6 N/O at 1.89–2.32 Å; C has 2 N at 1.21–1.37 Å; C–C contacts of 1.51 Å.
